# Ion migration and ionic conductivity: Li4Fe2SnBr14, polymorph S271

The nominal charges in Li4Fe2SnBr14 are Li +1, Fe +3, Sn +4 and Br -1.

Barrier for an Li vacancy to cross polymorph S271 over Li's own sites only, by nudged elastic bands in the learned potential,
  which was given the vacancy's nominal charge (168 sites; 6 of 6 bands converged); each is a saddle above the lowest vacancy, and ± is the change in the limiting hop's own barrier in a larger box,
  though a way in more directions may need an earlier row's hop too, and share its error; indices refer to the smallest cell (a, b, c = 6.73, 7.04, 13.04 Å; α, β, γ = 104°, 103°, 92°), whose axes needn't be the conventional cell's; Li's D in the dynamics with vacancies is far larger than even the lowest barrier here would allow, so either it has an easier way when hot, or that D is mostly local motion
crosses                    barrier (eV)
along [1 0 0]              0.41 ± 0.02
within the (0 0 1) planes  0.43 ± 0.01
in all three directions    0.60 ± 0.01

Barrier for a Br vacancy to cross polymorph S271 over Br's own sites only, by nudged elastic bands in the learned potential,
  which was given the vacancy's nominal charge (168 sites; 43 of 43 bands converged); each is a saddle above the lowest vacancy, and ± is the change in the limiting hop's own barrier in a larger box,
  though a way in more directions may need an earlier row's hop too, and share its error; indices refer to the smallest cell (a, b, c = 6.73, 7.04, 13.04 Å; α, β, γ = 104°, 103°, 92°), whose axes needn't be the conventional cell's
crosses                     barrier (eV)
along [1 0 0]               0.43 ± 0.21 (the vacancy relaxed differently in the larger box)
within the (0 1 −1) planes  0.58 ± 0.04
in all three directions     0.85 ± 0.70 (the vacancy relaxed differently in the larger box)

Molecular dynamics with 1 of 48 Li ions taken out, 120 ps each; a hop is a move of over 1.8 Å in 2 ps, even if later undone, while the ions' counts compare the run's end with its start; D and σ are means over three directions, and include any bounded motion too slow to level off in the run; ± is from resampling the ions, or for σ together from blocks; nominal charges, no dopants to trap vacancies, and an upper limit where under two ions went 6 Å
T (K)  hops  ions beyond 2 Å  beyond 6 Å  D (cm²/s)          σ, ions independent (S/cm)  σ, all together over 5 ps (S/cm)
410    62    1                0           not resolved
450    137   5                1           not resolved
490    207   11               6           2.86e-6 ± 1.10e-6  6.75e-2 ± 2.60e-2           1.15e-1 ± 2.70e-2
530    258   17               9           3.53e-6 ± 1.21e-6  7.64e-2 ± 2.62e-2           1.43e-1 ± 3.39e-2
580    523   32               27          1.21e-5 ± 1.94e-6  2.38e-1 ± 3.80e-2           3.80e-1 ± 8.33e-2

The same crystal with no Li taken out
T (K)  D (cm²/s)
575    5.35e-6 ± 1.39e-6

The three principal values of Li's D with vacancies at 580 K (cm²/s)
1.75e-5  1.38e-5  5.14e-6

Elements whose vacancies were not tried
Fe, Sn

Not in the ±: the barriers to crossing for Br may be far too high, and the easiest direction and ion may be others, since the search tried few hops beyond the shortest, and a missing hop can open an easier way.

Wall time and hardware
Nudged elastic bands of Li and Br in the learned potential, 83 to 377 atoms, 137624 configurations: 172 s on one NVIDIA H100 shared with up to 1 other run
